# Phonons of CuCl in DFT: Mn2Zn3Cu2Ni2Cl18

Calculated with VASP (r²SCAN+rVV10) and phonopy.

## The displacements

| Run | Atom | Displacement (Å) | Energy above the undisplaced cell (meV) | Restoring force over displacement (eV/Å²) | Electronic steps |
| --- | --- | --- | --- | --- | --- |
| 1 | Cl 1 | 0.0000 0.0141 0.0141 | 0.82 | 5.798 | 12 |
| 2 | Cu 28 | 0.0000 0.0141 0.0141 | 0.16 | 2.485 | 12 |
| 3 | Cl 1 | 0.0000 −0.0141 −0.0141 | 0.82 | 5.790 | 12 |
| 4 | Cu 28 | 0.0000 −0.0141 −0.0141 | 0.16 | 2.485 | 13 |

## The run that the report quotes

```
DAV:   6    -0.470504880343E+03    0.46890E-02   -0.44357E-02  4272   0.130E+00    0.226E-01
DAV:   7    -0.470505668623E+03   -0.78828E-03   -0.85727E-03  6280   0.317E-01    0.177E-01
DAV:   8    -0.470505663347E+03    0.52761E-05   -0.35989E-04  4904   0.110E-01    0.112E-01
DAV:   9    -0.470505675451E+03   -0.12104E-04   -0.15238E-04  4448   0.891E-02    0.380E-02
DAV:  10    -0.470505660180E+03    0.15271E-04   -0.30704E-05  4008   0.366E-02    0.288E-02
DAV:  11    -0.470505653150E+03    0.70298E-05   -0.34957E-05  4656   0.256E-02    0.180E-02
DAV:  12    -0.470505653932E+03   -0.78222E-06   -0.63420E-06  2832   0.130E-02
   1 F= -.47050565E+03 E0= -.47050565E+03  d E =-.186999E-18
```

```
  FREE ENERGIE OF THE ION-ELECTRON SYSTEM (eV)
  ---------------------------------------------------
  free  energy   TOTEN  =      -470.50565393 eV

  energy  without entropy=     -470.50565393  energy(sigma->0) =     -470.50565393
 POSITION                                       TOTAL-FORCE (eV/Angst)
 -----------------------------------------------------------------------------------
      2.66067      2.67481      2.67481         0.004035     -0.081995     -0.081995
      2.66067      5.32134      5.32134         0.001450      0.011690      0.011690
      2.66067      7.98200      7.98200        -0.001382      0.011384      0.011384
      5.32134      2.66067      5.32134         0.005153      0.001551      0.005009
      5.32134      5.32134      7.98200         0.000011      0.000259      0.000139
      5.32134      7.98200     10.64267        -0.005252      0.005067      0.001542
      7.98200      2.66067      7.98200         0.006647      0.000234      0.006220
      7.98200      5.32134     10.64267        -0.006661      0.006112      0.000351
      7.98200      7.98200     13.30334        -0.000048      0.000290      0.000310
      5.32134      5.32134      2.66067         0.005153      0.005009      0.001551
      5.32134      7.98200      5.32134         0.000011      0.000139      0.000259
      5.32134     10.64267      7.98200        -0.005252      0.001542      0.005067
      7.98200      5.32134      5.32134         0.000280      0.000199      0.000199
      7.98200      7.98200      7.98200        -0.000466      0.000097      0.000097
      7.98200     10.64267     10.64267        -0.000119     -0.000266     -0.000266
     10.64267      5.32134      7.98200         0.000045     -0.000513     -0.000455
     10.64267      7.98200     10.64267         0.000138      0.000026     -0.000050
     10.64267     10.64267     13.30334        -0.000010     -0.000007      0.000051
      7.98200      7.98200      2.66067         0.006647      0.006220      0.000234
      7.98200     10.64267      5.32134        -0.006661      0.000351      0.006112
      7.98200     13.30334      7.98200        -0.000048      0.000310      0.000290
     10.64267      7.98200      5.32134         0.000045     -0.000455     -0.000513
     10.64267     10.64267      7.98200         0.000138     -0.000050      0.000026
     10.64267     13.30334     10.64267        -0.000010      0.000051     -0.000007
     13.30334      7.98200      7.98200         0.000167      0.000024      0.000024
     13.30334     10.64267     10.64267        -0.000080     -0.000097     -0.000097
     13.30334     13.30334     13.30334        -0.000364      0.000042      0.000042
      1.33033      1.33033      1.33033         0.024572      0.021477      0.021477
      1.33033      3.99100      3.99100        -0.027290      0.023412      0.023412
      1.33033      6.65167      6.65167        -0.000002     -0.001553     -0.001553
      3.99100      1.33033      3.99100        -0.000202     -0.003263     -0.003632
      3.99100      3.99100      6.65167        -0.000262      0.000100     -0.000988
      3.99100      6.65167      9.31234         0.000267     -0.000917      0.000081
      6.65167      1.33033      6.65167        -0.000768     -0.000125     -0.000856
      6.65167      3.99100      9.31234         0.000019      0.000412      0.000369
      6.65167      6.65167     11.97301         0.000753     -0.000785     -0.000180
      3.99100      3.99100      1.33033        -0.000202     -0.003632     -0.003263
      3.99100      6.65167      3.99100        -0.000262     -0.000988      0.000100
      3.99100      9.31234      6.65167         0.000267      0.000081     -0.000917
      6.65167      3.99100      3.99100        -0.000800     -0.000052     -0.000052
      6.65167      6.65167      6.65167         0.000001     -0.000060     -0.000060
      6.65167      9.31234      9.31234         0.000746     -0.000056     -0.000056
      9.31234      3.99100      6.65167         0.000143      0.000264     -0.000203
      9.31234      6.65167      9.31234        -0.000201     -0.000219      0.000208
      9.31234      9.31234     11.97301        -0.000067     -0.000222     -0.000224
      6.65167      6.65167      1.33033        -0.000768     -0.000856     -0.000125
      6.65167      9.31234      3.99100         0.000019      0.000369      0.000412
      6.65167     11.97301      6.65167         0.000753     -0.000180     -0.000785
      9.31234      6.65167      3.99100         0.000143     -0.000203      0.000264
      9.31234      9.31234      6.65167        -0.000201      0.000208     -0.000219
      9.31234     11.97301      9.31234        -0.000067     -0.000224     -0.000222
     11.97301      6.65167      6.65167        -0.000069     -0.000075     -0.000075
     11.97301      9.31234      9.31234        -0.000179     -0.000075     -0.000075
     11.97301     11.97301     11.97301         0.000092     -0.000051     -0.000051
 -----------------------------------------------------------------------------------
    total drift:                                0.000961      0.002535      0.002558
```

## Frequencies at the wave vectors that the supercell holds, in THz

(0.000, 0.333, 0.000): 0.72 0.72 3.05 5.93 5.93 7.57

(−0.333, 0.333, 0.000): 0.83 1.15 3.62 6.70 7.36 7.65

(−0.333, −0.333, 0.000): 0.85 0.85 3.41 6.75 6.75 7.27

Further known sources of error: the phonons' missing dipole–dipole term.
